# Molecular dynamics: survival, melting and thermal motion: Li4Fe2SnBr14, polymorph S271

The nominal charges in Li4Fe2SnBr14 are Li +1, Fe +3, Sn +4 and Br -1.

Heating polymorph S271 at 20 K/ps and zero pressure in the learned potential (252 atoms, classical nuclei, and no surface, so a crystal superheats); ± is the standard error over runs, or half the step between readings if larger
run   mean order stays under 0.25 (K)  all atoms flow (K)  run ended (K)
1     960                              1000                1280, flowing
2     880                              1000                1240, flowing
3     920                              960                 1280, flowing
mean  920 ± 23                         987 ± 20

The melt less the crystal, both at 800 K; ± is from five blocks of 8 ps in all, doubled for their correlation, and leaves out slower swings of the melt, which may not have settled in so short a run
enthalpy, the heat of melting (meV/atom)  40 ± 5
change of volume (Å³/atom)                8.69 ± 0.82

A slab of the crystal beside its melt, which began as a third of the box, 40 ps at each temperature after 4 ps of settling; the rise is between the run's first and last 6 ps, so it misses what melted sooner and can be small where the slab has gone; ± is from the enthalpy's scatter, allowing for its correlation; only growth shows that a run is below the melting point, since a slab can stand this long above it
T (K)  enthalpy's rise (% of the heat of melting)  slab's atoms still in place, steadiest element (%)  melt on the lattice (%)
390    -23 ± 4                                     100                                                 4 to 9
470    -27 ± 6                                     100                                                 3 to 6
550    0 ± 6                                       79                                                  2 to 3
630    28 ± 6                                      21                                                  2 to 2
710    20 ± 8                                      2                                                   3 to 1
780    9 ± 7                                       1                                                   2 to 3
860    2 ± 10                                      2                                                   2 to 2
940    20 ± 10                                     0                                                   3 to 1
1020   24 ± 7                                      1                                                   3 to 2

Fixed temperatures, 50 ps each; ± is from five blocks; the enthalpy is from the crystal at rest; order is 1 at rest, and falls to 0 in a liquid but also where whole layers slide or groups turn; moves are over the last 40 ps, after settling; relaxed is the last frame at 0 K against the start
T set (K)  found (K)  enthalpy (meV/atom)  V (Å³/atom)     mean order  elements' order  atoms beyond 2 Å, 6 Å (%)  relaxed (meV/atom)
300        297        78.9 ± 0.6           28.898 ± 0.063  0.87        0.86 to 0.99     0, 0                       0.0
375        369        98.9 ± 0.9           29.238 ± 0.075  0.81        0.79 to 0.97     0, 0                       0.0
450        447        121.9 ± 0.6          29.792 ± 0.088  0.75        0.67 to 0.96     2, 0                       3.6
500        497        138.1 ± 1.3          29.936 ± 0.118  0.74        0.67 to 0.97     3, 0                       3.9
575        569        161.5 ± 2.1          30.518 ± 0.122  0.64        0.42 to 0.96     11, 3                      12.2

Straight lines through the runs set at 300 and 375 K, against the temperatures found
volume expansion (10⁻⁶/K)  162 ± 47
heat capacity (k/atom)     3.22 ± 0.17

Motion with no defects put in: the thermal factor B at 300 K, which is 8π² times an atom's variance along one direction, among those that kept to one site; and the moves from start to end of 40 ps at 575 K; D is an upper limit where under two atoms went 6 Å
element  B (Å²)       atoms in B  atoms beyond 2 Å  beyond 6 Å  D (cm²/s)
Li       5.09 ± 0.20  47          28 of 48          8           5.35e-6 ± 1.39e-6
Fe       2.24 ± 0.11  24          0 of 24           0           not resolved
Br       2.79 ± 0.07  168         0 of 168          0           not resolved
Sn       1.43 ± 0.05  12          0 of 12           0           not resolved

Wall time and hardware
Molecular dynamics (heating, beside the melt, fixed temperatures, with vacancies) in the learned potential, 252 to 756 atoms, 761702 configurations: 2168 s on one NVIDIA H100 shared with up to 1 other run


